# Band alignment by G₀W₀ for RbSbBr6: Rb3Sb5Br28

Its self-consistent runs, the preliminary ones and those for corrections included. Energies and band edges depend on the cutoff and k-points, and different programs and functionals share no zero. A gap that is reported also takes in k-points off these meshes
| Program | Functional | Cutoff (eV) | Cell | Å³/atom | k-points | Energy (eV) | Band edges on its mesh (eV) | Pressure (GPa) | Largest force (eV/Å) |
| --- | --- | --- | --- | --- | --- | --- | --- | --- | --- |
| Our DFT code | r2scan+rvv10 | 500 | Rb2Sb2Br12 | 32.400 | 9 | −53059.55749 | 2.4391 3.7762 | −0.101 | 0.0122 |
| Our DFT code | r2scan+rvv10 | 500 | Rb2Sb2Br12 | 32.400 | 23 | −53059.55814 | 2.4437 3.7762 | −0.100 | 0.0119 |
| Our DFT code | r2scan+rvv10 | 500 | Rb2Sb2Br12 | 32.400 | 9 | −53059.55749 | 2.4391 3.7762 |  |  |
| Our DFT code | r2scan+rvv10 | 500 | Br36Rb6Sb6 | 64.425 | 4 | −159176.82696 | −2.2814 −0.9309 | −0.088 | 0.0541 |
| Our DFT code | r2scan+rvv10 | 500 | Br36Rb6Sb6 | 64.425 | 4 | −159176.81663 | −2.2812 −0.9307 | −0.087 | 0.0541 |
| Our DFT code | r2scan+rvv10 | 500 | Rb2Sb2Br12 | 32.400 | 16 | −53059.55689 | 2.4487 3.7762 | −0.101 | 0.0125 |
| Our DFT code | r2scan+rvv10 | 500 | Br36Rb6Sb6 | 62.977 | 4 | −159176.85764 | −1.9880 −0.7285 | −0.028 | 0.0064 |
| Our DFT code | r2scan+rvv10 | 500 | Br36Rb6Sb6 | 62.977 | 4 | −159176.84818 | −1.9878 −0.7282 | −0.027 | 0.0063 |
| Our DFT code | r2scan+rvv10 | 500 | Rb2Sb2Br12 | 32.400 | 16 | −53059.55688 | 2.4440 3.7762 | −0.101 | 0.0125 |
| Our DFT code | r2scan+rvv10 | 500 | Br36Sb6Rb6 | 66.531 | 2 | −159176.59325 | −2.4868 −1.0426 | −0.119 | 0.0028 |
| Our DFT code | r2scan+rvv10 | 500 | Br36Sb6Rb6 | 66.531 | 6 | −159176.58725 | −2.4777 −1.0429 | −0.119 | 0.0053 |
| Our DFT code | r2scan+rvv10 | 500 | Rb2Sb2Br12 | 32.400 | 22 | −53059.55795 | 2.4417 3.7762 | −0.100 | 0.0121 |
| Our DFT code | r2scan+rvv10 | 500 | Br72Rb12Sb12 | 67.326 | 2 | −318352.79660 | −1.5844 −1.5137 | −0.075 | 0.8887 |
| Our DFT code | r2scan+rvv10 | 500 | Rb2Sb2Br12 | 32.400 | 14 | −53059.55671 | 2.4385 3.7762 | −0.101 | 0.0126 |
| Our DFT code | r2scan+rvv10 | 500 | Br72Rb12Sb12 | 67.326 | 13 | −318352.81688 | −1.7081 −1.4373 | −0.070 | 0.8574 |
| Our DFT code | r2scan+rvv10 | 500 | Rb2Sb2Br12 | 32.400 | 277 | −53059.55815 | 2.4493 3.7762 | −0.100 | 0.0119 |
| Our DFT code | r2scan+rvv10 | 500 | Br48Rb8Sb8 | 56.418 | 4 | −212236.38046 | −1.6111 −0.2619 | −0.086 | 0.0636 |
| Our DFT code | r2scan+rvv10 | 500 | Br48Rb8Sb8 | 56.418 | 4 | −212236.36842 | −1.6109 −0.2617 | −0.085 | 0.0636 |
| Our DFT code | r2scan+rvv10 | 500 | Rb2Sb2Br12 | 32.400 | 11 | −53059.55744 | 2.4321 3.7762 | −0.101 | 0.0122 |
| VASP | r2scan+rvv10 | 600 | Rb2Sb2Br12 | 32.400 | 9 | −253.68219 |  | −0.001 | 0.0062 |

Further known sources of error: a numerical error that none of the above covers.
